# Thermal expansion and heat capacity: Cs16ScGaFeCoH28, polymorph S67

The nominal charges in Cs16ScGaFeCoH28 are Cs +1, Sc +3, Ga +3, Fe +3, Co +3 and H -1.

Thermal expansion and heat capacity of polymorph S67, from harmonic phonons in the learned potential
| T (K) | Heat capacity at a fixed cell (J/(K mol of atoms)) | Vibrational entropy (J/(K mol of atoms)) |
| --- | --- | --- |
| 50 | 7.77 | 7.35 |
| 100 | 10.03 | 13.53 |
| 150 | 11.67 | 17.91 |
| 200 | 13.27 | 21.48 |
| 250 | 14.75 | 24.61 |
| 300 | 16.05 | 27.42 |
| 350 | 17.17 | 29.98 |
| 400 | 18.12 | 32.33 |
| 450 | 18.93 | 34.52 |
| 500 | 19.63 | 36.55 |
| 600 | 20.73 | 40.23 |
| 700 | 21.56 | 43.49 |
| 800 | 22.18 | 46.41 |
| 900 | 22.65 | 49.05 |
| 1000 | 23.02 | 51.46 |

Limits and warnings
Polymorph S67's thermal expansion couldn't be calculated. To first order, warming to 300 K would strain it by 0.7% in the mean and 3.0% along one direction, and that theory is used only up to 1.7% and 3%. On the 8×8×6 mesh that gives the expansion, which can miss softer modes between its points, its lowest interpolated branch reaches 0.10 THz, and so soft a branch can make the strains from warming far too large.
The potential has no spins, so magnetic order, its heat capacity and its coupling to the lattice are left out.
In S67 42% of the rms force at 300 K isn't harmonic, so its values at that temperature and above are rough.
For Cs in S67 45% of the rms force isn't harmonic at 100 K, so that element's motion is rough from there.
No separate long-range electric term is added to the phonons, so the splitting of longitudinal from transverse optical modes is missing at Γ and rough near it.
Values above room temperature assume that the phase survives.

Wall time and hardware
The relaxation and the phonons at rest, under strain and at each volume, with their tests, in the learned potential, for S67 (48 atoms in the cell): 19 s on one H100 and 20 CPU cores, both shared with up to five other calculations.
